# Optical properties: Cs6KTlZn6Au4Cl24, polymorph S15

The nominal charges in Cs6KTlZn6Au4Cl24 are Cs +1, K +1, Tl +1, Zn +2, Au +1 and Cl -1.

Optical properties of Cs6KTlZn6Au4Cl24 in polymorph S15
Structure: S15 (P1), 42 atoms
Method: independent electrons in r²SCAN+rVV10, shifted by 0.93 eV to HSE06's gap
Left out: excitons, local fields (not in the ±; a field response has them), transitions that need a phonon, spin–orbit coupling in the spectrum, bands over 22 eV up


VASP, static dielectric tensor before the shift
     E(ev)        X           Y           Z          XY          YZ          ZX
    0.000000    3.174779    3.216354    3.236898    0.079741    0.004433   -0.010219

VASP, HSE06's levels at the band edges (eV)
 k-point     4 :       0.5000    0.5000    0.0000
  band No.  band energies     occupation
    196      -0.0404      2.00000
    197       0.1666      2.00000
    198       5.0061      0.00000
    199       5.0938      0.00000
 k-point     1 :       0.0000    0.0000    0.0000
  band No.  band energies     occupation
    196       0.0150      2.00000
    197       0.0361      2.00000
    198       4.7154      0.00000
    199       5.5125      0.00000

Direct transitions in r²SCAN+rVV10, with oscillator strengths f along x, y, z
lowest: 3.718 eV at Γ, (Au d 61% and Cl p 27%) → (Au d 31%, Cl p 22%, Au s 20% and Cl s 15%), f = 0.0044, 0.0002, 0.0015
lowest with f ≥ 0.05: 4.374 eV at Γ, (Cl p 47% and Au d 43%) → (Au d 31%, Cl p 22%, Au s 20% and Cl s 15%), f = 0.0061, 0.0306, 0.1517

First and highest prominent peaks of the mean ε₂ below 15 eV
8.58 eV: 4.05, Cl p → Cl p 11%

Colour of daylight after 10 µm (CIELAB)
after the shift: L* 100, a* 0, b* 0
with no shift: L* 100, a* 0, b* 0

Values (± is the change between k-meshes, and at least the last digit; the spectrum's two meshes share their count along a₂ and a₃)
Gap in r²SCAN+rVV10 (eV): 3.62
Gap in HSE06 (eV): 4.55 ± 0.02
Least direct gap after the shift (eV): 4.64 ± 0.02
Gap in HSE06 with r²SCAN's spin–orbit change (eV): 4.41 ± 0.02
Mean electronic permittivity after the shift: 3.01 ± 0.01
Most that the missing bands could add to it, by the sum rule: 0.31
Mean permittivity with no shift: 3.21
Mean index at 589 nm: 1.763 ± 0.002
Birefringence at 589 nm without local fields: 0.045 ± 0.001
Abbe number: 37 ± 1
Energy at which absorption first reaches 1 per µm (eV): 4.74 ± 0.03
Absorption 0.5 eV above the least direct gap (1/µm): 0.7 ± 0.1
Exciton's radius in the hydrogen model (Å): 1.6 (under the model's least radius, 8; binding: no value)



Wall time and hardware
Rough PBE steps, only to start the orbitals (for the spectrum), in VASP at 600 eV, 42 atoms of S15 (P1), 8 k-points, 240 bands: 313 s on 60 CPU cores (Intel(R) Xeon(R) Processor)
r²SCAN+rVV10, self-consistent (for the spectrum), in VASP at 600 eV, 42 atoms of S15 (P1), 8 k-points, 240 bands: 350 s on 60 CPU cores (Intel(R) Xeon(R) Processor)
r²SCAN+rVV10, dielectric function at the held density (for the spectrum; 2 runs of its k-mesh series together), in VASP at 600 eV, 42 atoms of S15 (P1), 8 k-points, 540 bands: 928 s on 60 CPU cores (Intel(R) Xeon(R) Processor)
r²SCAN+rVV10, dipoles at single k-points at the held density (for the spectrum), in VASP at 600 eV, 42 atoms of S15 (P1), 2 k-points, 300 bands: 162 s on 60 CPU cores (Intel(R) Xeon(R) Processor)
Rough PBE steps, only to start the orbitals (for HSE06's gap), in VASP at 500 eV, 42 atoms of S15 (P1), 4 k-points, 240 bands: 202 s on 30 CPU cores (Intel(R) Xeon(R) Processor)
r²SCAN, self-consistent (for HSE06's gap), in VASP at 500 eV, 42 atoms of S15 (P1), 4 k-points, 240 bands: 425 s on 30 CPU cores (Intel(R) Xeon(R) Processor)
r²SCAN, continued with the band edges' points (for HSE06's gap), in VASP at 500 eV, 42 atoms of S15 (P1), 5 k-points, 240 bands: 367 s on 30 CPU cores (Intel(R) Xeon(R) Processor)
HSE06, self-consistent from converged r²SCAN orbitals (for HSE06's gap), in VASP at 500 eV, 42 atoms of S15 (P1), 5 k-points, 220 bands: 1325 s on 30 CPU cores (Intel(R) Xeon(R) Processor)
Rough PBE steps, only to start the orbitals (for the error bar of HSE06's gap), in VASP at 500 eV, 42 atoms of S15 (P1), 1 k-point, 240 bands: 46 s on 60 CPU cores (AMD EPYC)
r²SCAN, self-consistent (for the error bar of HSE06's gap), in VASP at 500 eV, 42 atoms of S15 (P1), 1 k-point, 240 bands: 52 s on 60 CPU cores (AMD EPYC)
r²SCAN, continued with the band edges' points (for the error bar of HSE06's gap), in VASP at 500 eV, 42 atoms of S15 (P1), 2 k-points, 240 bands: 116 s on 60 CPU cores (AMD EPYC)
HSE06, self-consistent from converged r²SCAN orbitals (for the error bar of HSE06's gap), in VASP at 500 eV, 42 atoms of S15 (P1), 2 k-points, 240 bands: 228 s on 60 CPU cores (AMD EPYC)
Rough PBE steps, only to start the orbitals (for the spin–orbit change), in VASP at 500 eV, 42 atoms of S15 (P1), 2 k-points, 240 bands: 53 s on 60 CPU cores (Intel(R) Xeon(R) Processor)
r²SCAN, self-consistent (for the spin–orbit change), in VASP at 500 eV, 42 atoms of S15 (P1), 2 k-points, 240 bands: 111 s on 60 CPU cores (Intel(R) Xeon(R) Processor)
r²SCAN, continued with the band edges' points (for the spin–orbit change), in VASP at 500 eV, 42 atoms of S15 (P1), 3 k-points, 235 bands: 116 s on 60 CPU cores (Intel(R) Xeon(R) Processor)
Rough PBE steps, only to start the orbitals of spinors (for the spin–orbit change), in VASP at 500 eV, 42 atoms of S15 (P1), 2 k-points, 480 bands: 298 s on 60 CPU cores (Intel(R) Xeon(R) Processor)
r²SCAN with spin–orbit coupling, self-consistent (for the spin–orbit change), in VASP at 500 eV, 42 atoms of S15 (P1), 2 k-points, 480 bands: 488 s on 60 CPU cores (Intel(R) Xeon(R) Processor)
r²SCAN with spin–orbit coupling, continued with the band edges' points (for the spin–orbit change), in VASP at 500 eV, 42 atoms of S15 (P1), 3 k-points, 480 bands: 392 s on 60 CPU cores (Intel(R) Xeon(R) Processor)

Further known sources of error: the limited number of empty bands.
